# Optical properties: Na2Li3In2Cu3Ag2Sn4S2O12, polymorph S3

The nominal charges in Na2Li3In2Cu3Ag2Sn4S2O12 are Na +1, Li +1, In +1, Cu +1, Ag +1, Sn +4, S -2 and O -2.

Optical properties of Na2Li3In2Cu3Ag2Sn4S2O12 in polymorph S3
Structure: S3 (P1), 60 atoms
Method: independent electrons in r²SCAN+rVV10, shifted by 0.44 eV to HSE06's gap
Left out: excitons, local fields (not in the ±; a field response has them), transitions that need a phonon, spin–orbit coupling in the spectrum, bands over 24 eV up
Not converged: absorption just above the edge, and so its onset and a film's efficiency
Not converged with the k-mesh: the permittivity and index
Not converged with the k-mesh: the birefringence

VASP, diagonal of the static dielectric tensor before the shift (principal values and birefringence use the whole tensor)
     E(ev)        X           Y           Z
    0.000000    5.354624    6.146381    8.454102

VASP, HSE06's levels at the band edges (eV)
 k-point     1 :       0.0000    0.0000    0.0000
  band No.  band energies     occupation
    259       3.8174      2.00000
    260       4.4176      2.00000
    261       5.8216      0.00000
    262       6.3240      0.00000
 k-point     2 :       0.5000    0.0000    0.0000
  band No.  band energies     occupation
    259       3.8220      2.00000
    260       4.3381      2.00000
    261       5.5615      0.00000
    262       6.3155      0.00000

Direct transitions in r²SCAN+rVV10, with oscillator strengths f along x, y, z
lowest: 0.758 eV at (0.333, 0, 0), (Cu d 43% and In p 12%) → (O p 19%, O s 16%, In s 16%, Sn s 12% and Cu d 11%), f = 0.0069, 0.1391, 0.1171

First and highest prominent peaks of the mean ε₂ below 11 eV
2.00 eV: 6.44
5.08 eV: 3.86, Cu d → O p 9%

Colour of daylight after 10 µm (CIELAB)
after the shift: L* 0, a* 0, b* 0
with no shift: L* 0, a* 0, b* 0

Values (± is the change between k-meshes, and at least the last digit)
Gap in r²SCAN+rVV10 (eV): 0.70
Gap in HSE06 (eV): 1.14 ± 0.07
Least direct gap after the shift (eV): 1.20 ± 0.07
Gap in HSE06 with r²SCAN's spin–orbit change (eV): 1.14 ± 0.07
Mean electronic permittivity after the shift: 5.98 ± 0.55
Most that the missing bands could add to it, by the sum rule: 0.89
Mean permittivity with no shift: 6.65
Mean index at 1550 nm: 2.505 ± 0.127
Birefringence at 1550 nm without local fields: 0.607 ± 0.291
Energy at which absorption first reaches 1 per µm (eV): 1.20 ± 0.08
Absorption 0.5 eV above the least direct gap (1/µm): 1.7 ± 0.5
Exciton's radius in the hydrogen model (Å): 6.5 (under the model's least radius, 8; binding: no value)
Ideal solar efficiency of a 500 nm film (%): 27.4 ± 1.0
Solar limit of a perfect absorber with the same gap (%): 33.5 ± 0.2

Wall time and hardware
Rough PBE steps, only to start the orbitals (for the spectrum), in VASP at 600 eV, 60 atoms of S3 (P1), 8 k-points, 316 bands: 2244 s on 16 CPU cores (Intel(R) Xeon(R) Processor @ 2.80GHz)
r²SCAN+rVV10, self-consistent (for the spectrum), in VASP at 600 eV, 60 atoms of S3 (P1), 8 k-points, 316 bands: 2092 s on 16 CPU cores (Intel(R) Xeon(R) Processor @ 2.80GHz)
r²SCAN+rVV10, dielectric function at the held density (for the spectrum), in VASP at 600 eV, 60 atoms of S3 (P1), 4 k-points, 512 bands: 744 s on 16 CPU cores (Intel(R) Xeon(R) Processor @ 2.80GHz)
r²SCAN+rVV10, dielectric function at the held density (for the spectrum), in VASP at 600 eV, 60 atoms of S3 (P1), 10 k-points, 512 bands: 1788 s on 16 CPU cores (Intel(R) Xeon(R) Processor @ 2.80GHz)
r²SCAN+rVV10, dipoles at single k-points at the held density (for the spectrum), in VASP at 600 eV, 60 atoms of S3 (P1), 2 k-points, 336 bands: 793 s on 16 CPU cores (Intel(R) Xeon(R) Processor @ 2.80GHz)
Rough PBE steps, only to start the orbitals (for HSE06's gap), in VASP at 500 eV, 60 atoms of S3 (P1), 4 k-points, 314 bands: 654 s on 16 CPU cores (Intel(R) Xeon(R) Processor @ 2.80GHz)
r²SCAN, self-consistent (for HSE06's gap), in VASP at 500 eV, 60 atoms of S3 (P1), 4 k-points, 314 bands: 593 s on 16 CPU cores (Intel(R) Xeon(R) Processor @ 2.80GHz)
r²SCAN, continued with the band edges' points (for HSE06's gap), in VASP at 500 eV, 60 atoms of S3 (P1), 5 k-points, 316 bands: 702 s on 16 CPU cores (Intel(R) Xeon(R) Processor @ 2.80GHz)
HSE06, self-consistent from converged r²SCAN orbitals (for HSE06's gap), in VASP at 500 eV, 60 atoms of S3 (P1), 5 k-points, 288 bands: 5734 s on 16 CPU cores (Intel(R) Xeon(R) Processor @ 2.80GHz)
Rough PBE steps, only to start the orbitals (for the error bar of HSE06's gap), in VASP at 500 eV, 60 atoms of S3 (P1), 1 k-point, 316 bands: 83 s on 16 CPU cores (AMD EPYC)
r²SCAN, self-consistent (for the error bar of HSE06's gap), in VASP at 500 eV, 60 atoms of S3 (P1), 1 k-point, 316 bands: 117 s on 16 CPU cores (AMD EPYC)
r²SCAN, continued with the band edges' points (for the error bar of HSE06's gap), in VASP at 500 eV, 60 atoms of S3 (P1), 2 k-points, 314 bands: 191 s on 16 CPU cores (AMD EPYC)
HSE06, self-consistent from converged r²SCAN orbitals (for the error bar of HSE06's gap), in VASP at 500 eV, 60 atoms of S3 (P1), 2 k-points, 280 bands: 505 s on 16 CPU cores (AMD EPYC)
Rough PBE steps, only to start the orbitals (for the spin–orbit change), in VASP at 500 eV, 60 atoms of S3 (P1), 4 k-points, 314 bands: 251 s on 16 CPU cores (AMD EPYC)
r²SCAN, self-consistent (for the spin–orbit change), in VASP at 500 eV, 60 atoms of S3 (P1), 4 k-points, 314 bands: 315 s on 16 CPU cores (AMD EPYC)
r²SCAN, continued with the band edges' points (for the spin–orbit change), in VASP at 500 eV, 60 atoms of S3 (P1), 5 k-points, 316 bands: 311 s on 16 CPU cores (AMD EPYC)
Rough PBE steps, only to start the orbitals of spinors (for the spin–orbit change; the 2 starts that it took to settle the electrons), in VASP at 500 eV, 60 atoms of S3 (P1), 4 k-points, 628 bands: 3269 s on 16 CPU cores (AMD EPYC)
r²SCAN with spin–orbit coupling, self-consistent (for the spin–orbit change; the 2 passes that it took to settle the electrons), in VASP at 500 eV, 60 atoms of S3 (P1), 4 k-points, 628 bands: 8865 s on 16 CPU cores (AMD EPYC)
r²SCAN with spin–orbit coupling, continued with the band edges' points (for the spin–orbit change), in VASP at 500 eV, 60 atoms of S3 (P1), 5 k-points, 628 bands: 1403 s on 16 CPU cores (AMD EPYC)

Further known sources of error: the limited number of empty bands.
